# A search for the full decomposition for S10: In3Ag3N4O16

Its self-consistent runs, the preliminary ones and those for corrections included. Energies and band edges depend on the cutoff and k-points, and different programs and functionals share no zero
| Program | Functional | Cutoff (eV) | Cell | Å³/atom | k-points | Energy (eV) | Pressure (GPa) | Largest force (eV/Å) |
| --- | --- | --- | --- | --- | --- | --- | --- | --- |
| VASP | r2scan+rvv10 (spin) | 500 | In16O24 | 13.093 | 4 | −570.43758 |  | 0.0326 |
| VASP | r2scan+rvv10 | 600 | In16O24 | 13.003 | 3 | −570.41631 | 0.024 | 0.0049 |
| VASP | r2scan+rvv10 | 600 | In16O24 | 13.003 | 8 | −570.43170 | 0.065 | 0.0064 |
| VASP | r2scan+rvv10 (spin) | 500 | Ag8N8O24 | 13.100 | 6 | −373.24293 |  | 0.2237 |
| VASP | r2scan+rvv10 | 600 | Ag8N8O24 | 12.211 | 5 | −373.83251 | −0.008 | 0.0075 |
| VASP | r2scan+rvv10 | 600 | Ag8N8O24 | 12.211 | 16 | −373.83297 | −0.107 | 0.0080 |
| VASP | r2scan+rvv10 (spin) | 500 | In1N5O14 | 13.765 | 6 | −156.62825 |  | 0.7250 |
| VASP | r2scan+rvv10 | 600 | In1N5O14 | 12.179 | 6 | −156.93611 | −0.081 | 0.0377 |
| VASP | r2scan+rvv10 | 600 | In1N5O14 | 12.186 | 6 | −156.93715 | 0.017 | 0.0090 |
| VASP | r2scan+rvv10 | 600 | In1N5O14 | 12.186 | 18 | −156.93762 | −0.171 | 0.0089 |
| VASP | r2scan+rvv10 (spin) | 500 | In2N2 | 15.541 | 15 | −63.00672 |  | 0.0057 |
| VASP | r2scan+rvv10 | 600 | In2N2 | 15.470 | 21 | −63.01923 | 0.019 | 0.0009 |
| VASP | r2scan+rvv10 | 600 | In2N2 | 15.470 | 162 | −63.02742 | 0.011 | 0.0022 |
